# A search for the whole electrode reaction for S12: Sr4Cu8Si5Se3O24

Its self-consistent runs, the preliminary ones and those for corrections included. Energies and band edges depend on the cutoff and k-points, and different programs and functionals share no zero
| Program | Functional | Cutoff (eV) | Cell | Å³/atom | k-points | Energy (eV) | Pressure (GPa) | Largest force (eV/Å) |
| --- | --- | --- | --- | --- | --- | --- | --- | --- |
| VASP | r2scan+rvv10 (spin) | 500 | Cu2O2 | 10.677 | 42 | −35.73753 |  | 0.0055 |
| VASP | r2scan+rvv10 (spin) | 600 | Cu2O2 | 10.638 | 57 | −35.72753 | −0.049 | 0.0028 |
| VASP | r2scan+rvv10 | 500 | Cu2O2 | 10.638 | 86 | −35.61277 |  | 0.0047 |
| VASP | r2scan+rvv10 (spin) | 500 | Cu2O2 | 10.638 | 86 | −35.73979 |  | 0.0046 |
| VASP | r2scan+rvv10 (spin) | 500 | Cu2O2 | 10.638 | 86 | −35.78829 |  | 0.0045 |
| VASP | r2scan+rvv10 (spin) | 500 | Cu4O4 | 10.638 | 48 | −71.57899 |  | 0.0021 |
| VASP | r2scan+rvv10 (spin) | 500 | Cu4O4 | 10.638 | 48 | −71.57279 |  | 0.0023 |
| VASP | r2scan+rvv10 (spin) | 500 | Cu4O4 | 10.638 | 50 | −71.60525 |  | 0.1669 |
| VASP | r2scan+rvv10 (spin) | 500 | Cu2O2 | 10.638 | 95 | −35.73916 |  | 0.0037 |
| VASP | r2scan+rvv10 (spin) | 500 | Cu8O8 | 10.638 | 24 | −143.19534 |  | 0.0030 |
| VASP | r2scan+rvv10 (spin) | 500 | Cu4O4 | 10.638 | 44 | −71.63954 |  | 0.0031 |
| VASP | r2scan+rvv10 (spin) | 500 | Cu2O2 | 10.638 | 88 | −35.73871 |  | 0.0046 |
| VASP | r2scan+rvv10 (spin) | 600 | Cu4O4 | 10.655 | 21 | −71.61344 | 0.154 | 0.0060 |
| VASP | r2scan+rvv10 | 600 | Cu2O2 | 10.624 | 57 | −35.60777 | −0.078 | 0.0116 |
| VASP | r2scan+rvv10 (spin) | 600 | Cu4O4 | 10.655 | 58 | −71.61342 | −0.013 | 0.0072 |
| VASP | r2scan+rvv10 | 600 | Cu2O2 | 10.624 | 728 | −35.60752 | −0.036 | 0.0120 |
| VASP | r2scan+rvv10 (spin) | 500 | Cu6Se4 | 17.336 | 8 | −121.78538 |  | 0.0428 |
| VASP | r2scan+rvv10 (spin) | 600 | Cu6Se4 | 17.065 | 12 | −121.77537 | 0.051 | 0.0055 |
| VASP | r2scan+rvv10 | 500 | Cu6Se4 | 17.065 | 26 | −121.79115 |  | 0.0293 |
| VASP | r2scan+rvv10 (spin) | 500 | Cu6Se4 | 17.065 | 26 | −121.79847 |  | 0.0218 |
| VASP | r2scan+rvv10 (spin) | 600 | Cu6Se4 | 17.065 | 42 | −121.77270 | −0.048 | 0.0100 |
| VASP | r2scan+rvv10 (spin) | 500 | Si3O6 | 12.652 | 13 | −88.07432 |  | 0.0494 |
| VASP | r2scan+rvv10 | 600 | Si3O6 | 12.206 | 7 | −88.09408 | −0.076 | 0.0245 |
| VASP | r2scan+rvv10 | 600 | Si3O6 | 12.206 | 27 | −88.09413 | −0.072 | 0.0242 |
| VASP | r2scan+rvv10 (spin) | 500 | Sr2Se2O6 | 15.346 | 14 | −123.10687 |  | 0.1273 |
| VASP | r2scan+rvv10 | 600 | Sr2Se2O6 | 15.009 | 11 | −123.12702 | −0.009 | 0.0089 |
| VASP | r2scan+rvv10 | 600 | Sr2Se2O6 | 15.009 | 48 | −123.12686 | −0.021 | 0.0090 |
| VASP | r2scan+rvv10 (spin) | 500 | Sr6Si6O18 | 14.964 | 6 | −372.47990 |  | 0.1461 |
| VASP | r2scan+rvv10 | 600 | Sr6Si6O18 | 14.727 | 6 | −372.52200 | −0.017 | 0.0050 |
| VASP | r2scan+rvv10 | 600 | Sr6Si6O18 | 14.727 | 20 | −372.52221 | −0.023 | 0.0053 |
| VASP | r2scan+rvv10 (spin) | 500 | Li2O1 | 7.961 | 16 | −19.90133 |  | 0.0000 |
| VASP | r2scan+rvv10 | 600 | Li2O1 | 7.968 | 10 | −19.90801 | 0.002 | 0.0000 |
| VASP | r2scan+rvv10 | 600 | Li2O1 | 7.968 | 35 | −19.90823 | 0.003 | 0.0000 |
| VASP | r2scan+rvv10 (spin) | 500 | Sr1Se1 | 30.951 | 8 | −38.47748 |  | 0.0000 |
| VASP | r2scan+rvv10 | 600 | Sr1Se1 | 30.488 | 8 | −38.48021 | −0.004 | 0.0000 |
| VASP | r2scan+rvv10 | 600 | Sr1Se1 | 30.488 | 20 | −38.48820 | −0.051 | 0.0000 |
| VASP | r2scan+rvv10 (spin) | 500 | Li5Cu2Si2 | 12.982 | 12 | −61.22339 |  | 0.1770 |
| VASP | r2scan+rvv10 | 600 | Li5Cu2Si2 | 13.144 | 13 | −61.16020 | 0.065 | 0.0255 |
| VASP | r2scan+rvv10 | 600 | Li5Cu2Si2 | 13.144 | 54 | −61.21219 | −0.022 | 0.0435 |
| VASP | r2scan+rvv10 (spin) | 500 | Cu15Li2Sr2 | 14.254 | 6 | −206.12842 |  | 0.1084 |
| VASP | r2scan+rvv10 | 600 | Cu15Li2Sr2 | 14.070 | 8 | −206.05377 | 0.122 | 0.0234 |
| VASP | r2scan+rvv10 (spin) | 500 | Cu15Li2Sr2 | 14.070 | 16 | −206.26285 |  | 0.0257 |
| VASP | r2scan+rvv10 | 500 | Cu15Li2Sr2 | 14.070 | 16 | −206.26285 |  | 0.0248 |
| VASP | r2scan+rvv10 | 600 | Cu15Li2Sr2 | 14.070 | 28 | −206.12381 | −0.006 | 0.0386 |
| VASP | r2scan+rvv10 (spin) | 500 | Sr12Si4O4 | 25.729 | 8 | −322.97005 |  | 0.0337 |
| VASP | r2scan+rvv10 | 600 | Sr12Si4O4 | 25.362 | 8 | −322.98407 | −0.009 | 0.0093 |
| VASP | r2scan+rvv10 | 600 | Sr12Si4O4 | 25.362 | 12 | −323.01977 | −0.016 | 0.0142 |
